# Inelastic neutron scattering: Sr3Sn2Mo7O28, polymorph S45

The nominal charges in Sr3Sn2Mo7O28 are Sr +2, Sn +4, Mo +6 and O -2.

Inelastic neutron scattering of polymorph S45: peaks of a powder's coherent one-phonon spectrum at 20 K, from the learned potential's phonons, averaged over Q from 2 to 10 1/Å
A peak is a bin, 1.31 meV wide, that stands over three combined standard errors above the dip between it and any higher one. The search starts after the first bin that lies wholly above 0.1 THz, and at most the ten highest are listed.
| Energy (meV) | THz | S (fm² per meV and atom) | Standard error of S over ten batches of directions |
| --- | --- | --- | --- |
| 5.9 | 1.42 | 0.2331 | ±0.0027 |
| 13.7 | 3.31 | 0.1203 | ±0.0014 |
| 22.8 | 5.52 | 0.0794 | ±0.0007 |
| 26.8 | 6.47 | 0.0532 | ±0.0007 |
| 38.5 | 9.31 | 0.0540 | ±0.0008 |
| 41.1 | 9.94 | 0.0618 | ±0.0006 |
| 47.6 | 11.52 | 0.0378 | ±0.0007 |
| 55.5 | 13.41 | 0.0270 | ±0.0004 |
| 105.1 | 25.40 | 0.0141 | ±0.0001 |
| 119.4 | 28.88 | 0.0186 | ±0.0002 |

Limits and warnings
The bars cover the sampling alone. Incoherent scattering, absorption, scattering by several phonons and the modes' widths are left out, as is which Q and E an instrument can reach.
With the force constants interpolated between the supercell's own wave vectors, S45 has imaginary modes down to 0.23i THz, which are left out of any sum that meets them. At q = (1/8, 0, 0) in the conventional cell's reciprocal axes, interpolation gives 0.23i THz, and a supercell that holds that wave vector gives 0.28 THz. So that mode is an artefact of the interpolation.
In S45 46% of the rms force at 600 K isn't harmonic, so its values at that temperature and above are rough.
No separate long-range electric term is added to the phonons, so the splitting of longitudinal from transverse optical modes is missing at Γ and rough near it.

Wall time and hardware
The phonons, the pair distributions and the neutron spectra together, in the learned potential, for S45 (40 atoms in the cell): 70 s on one H100 and 20 CPU cores, both shared with up to five other calculations.
